# The melt: density, structure, diffusion and viscosity: La4Pr3Mo4O24, polymorph S79

The nominal charges in La4Pr3Mo4O24 are La +3, Pr +4, Mo +6 and O -2.

Molten La4Pr3Mo4O24 at zero pressure in the learned potential (280 atoms, classical nuclei, 20 ps for the density and 50 ps for the rest); ± is from blocks of the runs, and the density's is doubled for their correlation
T (K)  density (g/cm³)  viscosity (mPa s)
1810   4.801 ± 0.038    6.41 ± 1.02
2060   4.738 ± 0.098    4.54 ± 0.57
2320   4.666 ± 0.025    3.06 ± 0.33

Each run's volume; one that boiled, drifted steadily by over 6%, or is hotter than one that swelled is left out of the other blocks
T (K)  over the crystal's at rest  drift in the run (%)  kept
1810   1.25 ± 0.01                 1.2                   yes
2060   1.26 ± 0.03                 -0.9                  yes
2320   1.28 ± 0.01                 -0.9                  yes

Straight lines from 1810 to 2320 K, against the temperatures found
volume expansion (10⁻⁶/K)  57 ± 19
heat capacity (k/atom)     3.90 ± 0.35

Diffusion in the melt (10⁻⁵ cm²/s), not corrected for the small box, which lowers it; ± is from resampling the atoms
element  1810 K       2060 K       2320 K
O        1.95 ± 0.10  3.41 ± 0.22  5.01 ± 0.25
Mo       1.14 ± 0.16  2.22 ± 0.27  2.89 ± 0.38
La       1.44 ± 0.17  1.94 ± 0.17  2.94 ± 0.46
Pr       1.17 ± 0.14  2.06 ± 0.29  3.31 ± 0.39

First neighbours in the melt at 1810 K, to the nearest bin of 0.05 Å, for pairs with a first shell or a smoothed g(r) of 1.5 or more; a shell is doubtful if g(r) has an earlier minimum, if it ends within 0.3 Å of the range gathered, or if a hotter run lacks it or has its peak over 0.2 Å away
pair   peak (Å)  its g  counted to (Å)  second round the first  first round the second  shell
O–O    2.83      2.0    4.05            10.48                   10.48                   clear
O–Mo   1.78      11.3   2.65            0.76                    4.55                    clear
O–La   2.43      3.3    3.50            1.30                    7.78                    clear
O–Pr   2.33      3.4    3.50            0.96                    7.69                    clear
Mo–La  3.68      2.8    5.15            4.24                    4.24                    clear
Mo–Pr  3.73      2.7    4.95            2.63                    3.51                    clear
La–La  4.03      2.2    5.50            3.79                    3.79                    clear
La–Pr  3.83      2.9    5.70            3.77                    5.03                    doubtful
Pr–Pr  3.93      2.6    5.25            2.75                    2.75                    clear

Bonds between elements that were given negative nominal charges; the crystal has some too, so those needn't be its real valences
T (K)            pair  within (Å)  in the box
crystal at rest  O–O   1.70        8.0
1810             O–O   1.70        7.2
2060             O–O   1.70        6.6
2320             O–O   1.70        6.6

Configurations for which the potential warned that its answers are less reliable, which the errors here leave out
in                    share (%)
the runs of the melt  32

Wall time and hardware
Molecular dynamics of the melt at three temperatures in the learned potential, 280 atoms, 132027 configurations: 265 s on one NVIDIA H100
